# Inelastic neutron scattering: GdTlSnS4, polymorph S16

The nominal charges in GdTlSnS4 are Gd +3, Tl +1, Sn +4 and S -2.

Inelastic neutron scattering of polymorph S16: peaks of a powder's coherent one-phonon spectrum at 20 K, from the learned potential's phonons, averaged over Q from 2 to 10 1/Å
A peak is a bin, 0.63 meV wide, that stands over three combined standard errors above the dip between it and any higher one. The search starts after the first bin that lies wholly above 0.1 THz, and at most the ten highest are listed.
| Energy (meV) | THz | S (fm² per meV and atom) | Standard error of S over ten batches of directions |
| --- | --- | --- | --- |
| 3.4 | 0.83 | 0.3119 | ±0.0059 |
| 4.7 | 1.14 | 0.3043 | ±0.0035 |
| 10.3 | 2.50 | 0.1064 | ±0.0009 |
| 14.1 | 3.41 | 0.0481 | ±0.0008 |
| 16.6 | 4.01 | 0.0458 | ±0.0010 |
| 19.1 | 4.62 | 0.0327 | ±0.0006 |
| 21.0 | 5.07 | 0.0211 | ±0.0005 |
| 25.4 | 6.13 | 0.0234 | ±0.0003 |
| 27.2 | 6.59 | 0.0174 | ±0.0003 |
| 36.6 | 8.86 | 0.0185 | ±0.0004 |

Limits and warnings
The bars cover the sampling alone. Incoherent scattering, absorption, scattering by several phonons and the modes' widths are left out, as is which Q and E an instrument can reach.
For these phonons DFT's structure of S16 was relaxed afresh in the learned potential, which changed it by −1.6% in volume and up to 1.72 Å in an atom's place. The phonons are those of the result, which can differ from the search's structure too.
For Tl in S16 41% of the rms force isn't harmonic at 300 K, so that element's motion is rough from there.
No separate long-range electric term is added to the phonons, so the splitting of longitudinal from transverse optical modes is missing at Γ and rough near it.
Neutrons are strongly absorbed by natural Gd, and that absorption is left out.
The potential has no spins, and magnetic scattering is left out.
The scattering length of Gd is complex and depends on energy, and one real number is used for it.

Wall time and hardware
The phonons, the pair distributions and the neutron spectra together, in the learned potential, for S16 (28 atoms in the cell): 23 s on one H100 and 20 CPU cores, both shared with up to five other calculations.


Relaxed in the learned potential, S16 has the same structure as S1 and S2, with no atom over 0.01 Å from its counterpart. So these
  values are that one structure's, and can't tell those polymorphs apart.